# Excerpts of the DFT runs: Ba12Zr2Ti2Si3Ge3Pb2O36

Calculated with VASP (r²SCAN+rVV10).

The nominal charges in Ba12Zr2Ti2Si3Ge3Pb2O36 are Ba +2, Zr +4, Ti +4, Si +4, Ge +4, Pb +4 and O -2.

VASP, the last line of OSZICAR for every state that had DFT:
polymorph F1, state F1-1, 60 atoms: 1 F= -.96831933E+03 E0= -.96831933E+03  d E =-.336283E-56
    E0 / atoms = -968.31933 / 60 = -16.13866 eV
polymorph F1, state F1-9, 60 atoms: 1 F= -.96794507E+03 E0= -.96794507E+03  d E =-.879788E-57
    E0 / atoms = -967.94507 / 60 = -16.13242 eV
polymorph F3, state F3-1, 60 atoms: 1 F= -.96730508E+03 E0= -.96730508E+03  d E =-.986445E-93
    E0 / atoms = -967.30508 / 60 = -16.12175 eV
polymorph F3, state F3-2, 60 atoms: 1 F= -.96723803E+03 E0= -.96723803E+03  d E =-.222020E-88
    E0 / atoms = -967.23803 / 60 = -16.12063 eV
polymorph F3, state F3-6, 60 atoms: 1 F= -.96715403E+03 E0= -.96715403E+03  d E =-.113951-107
    E0 / atoms = -967.15403 / 60 = -16.11923 eV
polymorph F3, state F3-24, 60 atoms: 1 F= -.96691042E+03 E0= -.96691042E+03  d E =-.565539E-50
    E0 / atoms = -966.91042 / 60 = -16.11517 eV
polymorph F1, state F1-SQS, 60 atoms: 1 F= -.96648722E+03 E0= -.96648722E+03  d E =-.987300E-24
    E0 / atoms = -966.48722 / 60 = -16.10812 eV
polymorph S1515, state S1515, 60 atoms: 1 F= -.96644650E+03 E0= -.96644650E+03  d E =-.219116E-22
    E0 / atoms = -966.44650 / 60 = -16.10744 eV
The same for the competing phases that are in no reaction up to 1200 K:
OPb (a lone molecule), 2 atoms: 1 F= -.60481561E+02 E0= -.60481561E+02  d E =-.414032-135
    E0 / atoms = -60.48156 / 2 = -30.24078 eV

VASP's OSZICAR for state F1-1:
       N       E                     dE             d eps       ncg     rms          rms(c)
DAV:   1    -0.968487332673E+03   -0.96849E+03   -0.15766E+01 14592   0.179E+01    0.498E+00
DAV:   2    -0.968368867738E+03    0.11846E+00   -0.12874E+00 16448   0.794E+00    0.386E+00
DAV:   3    -0.968326641197E+03    0.42227E-01   -0.20087E-01 16168   0.304E+00    0.243E+00
DAV:   4    -0.968324071115E+03    0.25701E-02   -0.13482E-01 14948   0.143E+00    0.594E-01
DAV:   5    -0.968319513186E+03    0.45579E-02   -0.50946E-02 16200   0.107E+00    0.345E-01
DAV:   6    -0.968319357331E+03    0.15586E-03   -0.36774E-03 14648   0.288E-01    0.132E-01
DAV:   7    -0.968319316453E+03    0.40879E-04   -0.87910E-04 15696   0.139E-01    0.699E-02
DAV:   8    -0.968319337000E+03   -0.20548E-04   -0.10346E-04  9968   0.587E-02    0.255E-02
DAV:   9    -0.968319333375E+03    0.36255E-05   -0.17779E-05  7056   0.452E-02
   1 F= -.96831933E+03 E0= -.96831933E+03  d E =-.336283E-56

VASP's OUTCAR for state F1-1, positions and forces, with the atoms in the order O O O O O O O O O O O O O O O O O O O O O O O O O O O O O O O O O O O O Si Si Si Ti Ti Ge Ge Ge Zr Zr Ba Ba Ba Ba Ba Ba Ba Ba Ba Ba Ba Ba Pb Pb:
 POSITION                                       TOTAL-FORCE (eV/Angst)
 -----------------------------------------------------------------------------------
      4.37008      8.13857      7.93506        -0.003162     -0.005690      0.010307
      5.90633      5.97978      7.46581         0.001411      0.010384     -0.000360
      7.16440      8.66284      8.70144        -0.001954      0.003127      0.001302
      3.44494      5.75027      8.92982         0.005887     -0.005135     -0.003809
      2.40185      3.66443      1.80242         0.002726     -0.004383     -0.004386
      4.22485      1.46686      1.25892         0.001790      0.002098      0.001591
      8.96917      8.51026      4.11915         0.000435     -0.001394      0.001383
     10.76806      6.31972      4.80727        -0.000173      0.001260      0.000393
     12.19239      8.73569      6.17617        -0.000888      0.002247     -0.000326
      8.51728      5.73794      5.99922         0.004925     -0.000934      0.002183
      9.48307      7.99561      6.86342        -0.002122     -0.002119     -0.003693
     10.83498      5.87034      7.37618         0.000475      0.005389     -0.001730
      3.90993      8.28936      1.45642        -0.001208     -0.003871      0.000837
      5.77186      5.87705      1.42858         0.004325     -0.001158      0.001320
      6.60189      8.56061      2.64007         0.000582      0.003651     -0.000320
      3.27431      5.87040      3.31804         0.000724     -0.001440     -0.000422
      4.16428      8.52569      4.50974        -0.002279      0.001139      0.001007
      6.02362      6.11308      4.49747        -0.000120      0.002692     -0.001840
     10.63895     13.18013      7.49180        -0.001498     -0.004657      0.001023
     12.18085     11.00684      7.94702         0.002127      0.000360      0.003126
     11.45447      8.62607      0.03705        -0.004192      0.003048     -0.000776
      9.42942     10.41351      8.72866        -0.000860     -0.003022     -0.002769
      9.05312      8.12854      1.28152        -0.001651     -0.001036      0.002103
     10.91217      5.92753      1.84853        -0.000869      0.003164     -0.003605
      2.42564      3.34113      4.68768        -0.001079      0.000800     -0.001536
      7.48796     10.78135      4.11561         0.001652      0.001648      0.000804
      4.82309      3.81280      5.93704        -0.003494      0.001411      0.004441
      4.44567     10.50172      6.16051        -0.000290     -0.003404      0.001834
      5.64202     13.15644      7.43693        -0.001439     -0.008325      0.000292
      7.20495     11.02529      6.94350         0.000725      0.003185     -0.007737
      7.44537      3.77918      1.53781        -0.000680      0.000134     -0.002282
      9.35249      1.39641      1.37429         0.002208      0.003464      0.002202
     10.02266      3.72674      3.30017        -0.001258      0.002241      0.001239
      9.92187     10.67511      2.66639         0.000044     -0.002965     -0.000930
      7.35360      3.38770      4.56616        -0.001191     -0.003538     -0.002766
     12.51807     10.61476      4.41842         0.002367     -0.000201      0.001572
      6.64827      4.80644      0.49965         0.000215     -0.000121      0.000005
      9.92787      6.61102      6.17942        -0.001043     -0.002227      0.005078
      3.31473      9.60409      5.44871         0.000052      0.000615      0.000117
      1.64811      4.77794      2.95163        -0.000187     -0.000075      0.001380
      8.24436      9.63445      2.97940        -0.001614      0.001104      0.000098
      4.94067      6.75175      8.79589        -0.000179     -0.001967     -0.003351
     11.59159     12.38125      8.81453        -0.001080      0.003749     -0.004362
      6.59624     12.39735      6.07871         0.001389      0.001546      0.002516
      3.24962      9.60848      0.01965         0.000779      0.000105     -0.000148
      6.65647      4.76293      5.94344        -0.001336     -0.000316      0.000089
     11.66368      8.57755      8.78882        -0.000550      0.000697      0.000452
      8.28349      6.19230      8.93364         0.000138      0.001405     -0.000677
      6.69810      8.59387      6.07342         0.000923     -0.000171     -0.001076
      3.23908      6.23588      5.99088         0.000693      0.000517     -0.000409
     11.46169      8.28915      3.01401        -0.006157     -0.004243     -0.000639
      8.46239      6.09864      3.03305         0.006861      0.005492     -0.000710
      8.25498     12.91992      8.90160        -0.000149     -0.002020      0.000071
      4.88432     10.54754      8.80381        -0.001169     -0.000812      0.001527
     10.02517      3.29802      5.99580        -0.000233     -0.001058      0.000284
      9.91430     10.47871      6.08400        -0.001160      0.000388     -0.000873
      4.87029      3.51280      3.01211        -0.000857     -0.000459      0.000088
      5.04581     10.89919      2.93488         0.001717      0.001076      0.000396
      4.95969      7.19915      2.97784         0.001016     -0.000897     -0.000084
      8.35228      2.38430      2.97641        -0.000066     -0.000497      0.000557
 -----------------------------------------------------------------------------------
    total drift:                               -0.014535      0.007378     -0.014829
